# Phonons of HgCl4 in DFT: Hg3Bi5Cl28

Calculated with VASP (r²SCAN+rVV10) and phonopy.

## The displacements

| Run | Atom | Displacement (Å) | Energy above the undisplaced cell (meV) | Restoring force over displacement (eV/Å²) | Electronic steps |
| --- | --- | --- | --- | --- | --- |
| 1 | Cl 1 | 0.0050 −0.0124 −0.0148 | 1.34 | 8.932 | 9 |
| 2 | Cl 1 | 0.0081 0.0106 −0.0149 | 0.47 | 1.518 | 9 |
| 3 | Cl 1 | 0.0133 −0.0028 0.0146 | 2.05 | 8.780 | 9 |
| 4 | Cl 9 | 0.0050 −0.0124 −0.0148 | 0.96 | 1.910 | 9 |
| 5 | Cl 9 | 0.0081 0.0106 −0.0149 | 1.50 | 3.959 | 9 |
| 6 | Cl 9 | 0.0133 −0.0028 0.0146 | 1.40 | 10.872 | 9 |
| 7 | Hg 33 | 0.0050 −0.0124 −0.0148 | 0.32 | 1.590 | 9 |
| 8 | Hg 33 | 0.0081 0.0106 −0.0149 | 1.15 | 5.693 | 9 |
| 9 | Hg 33 | 0.0133 −0.0028 0.0146 | 3.97 | 19.817 | 9 |
| 10 | Cl 1 | −0.0050 0.0124 0.0148 | 2.32 | 9.385 | 9 |
| 11 | Cl 1 | −0.0081 −0.0106 0.0149 | 0.12 | 1.485 | 9 |
| 12 | Cl 1 | −0.0133 0.0028 −0.0146 | 1.38 | 8.377 | 9 |
| 13 | Cl 9 | −0.0050 0.0124 0.0148 | −0.18 | 1.994 | 9 |
| 14 | Cl 9 | −0.0081 −0.0106 0.0149 | 0.08 | 3.943 | 9 |
| 15 | Cl 9 | −0.0133 0.0028 −0.0146 | 2.79 | 10.097 | 9 |
| 16 | Hg 33 | −0.0050 0.0124 0.0148 | 0.32 | 1.582 | 9 |
| 17 | Hg 33 | −0.0081 −0.0106 0.0149 | 1.15 | 5.695 | 9 |
| 18 | Hg 33 | −0.0133 0.0028 −0.0146 | 3.97 | 19.816 | 9 |

## The run that the report quotes

```
DAV:   3    -0.595990364428E+03   -0.62129E-02   -0.74068E-02   660   0.109E+00    0.103E+00
DAV:   4    -0.595990158666E+03    0.20576E-03   -0.98377E-03   664   0.663E-01    0.584E-01
DAV:   5    -0.595990483338E+03   -0.32467E-03   -0.21613E-03   616   0.123E-01    0.201E-01
DAV:   6    -0.595990336197E+03    0.14714E-03   -0.61529E-04   664   0.172E-01    0.576E-02
DAV:   7    -0.595990349281E+03   -0.13084E-04   -0.10298E-04   608   0.274E-02    0.449E-02
DAV:   8    -0.595990350960E+03   -0.16788E-05   -0.89645E-06   568   0.134E-02    0.152E-02
DAV:   9    -0.595990350699E+03    0.26094E-06   -0.21270E-06   288   0.493E-03
   1 F= -.59599035E+03 E0= -.59599035E+03  d E =-.353671E-35
```

```
  FREE ENERGIE OF THE ION-ELECTRON SYSTEM (eV)
  ---------------------------------------------------
  free  energy   TOTEN  =      -595.99035070 eV

  energy  without entropy=     -595.99035070  energy(sigma->0) =     -595.99035070
 POSITION                                       TOTAL-FORCE (eV/Angst)
 -----------------------------------------------------------------------------------
      2.89352     -3.85219     -4.55987        -0.014113     -0.026856     -0.014877
      7.00511     -3.82951     -4.55786        -0.009702     -0.022554     -0.009118
     11.11670     -3.80683     -4.55584        -0.012252     -0.024729     -0.012427
      9.30266     -1.32543      3.29502        -0.012499     -0.025442     -0.013384
      6.20288      0.22248     -4.60820        -0.012840     -0.025797     -0.013437
     10.31448      0.24516     -4.60619        -0.013275     -0.025798     -0.013694
      5.40066      4.27447     -4.65854        -0.013670     -0.026666     -0.015422
      5.19107     -1.34811      3.29300        -0.014685     -0.026924     -0.016233
      6.10430      0.79141     -9.18724         0.004713     -0.006232      0.045527
      5.89471     -4.83117     -1.23570         0.001994     -0.005903      0.044412
     10.00630     -4.80849     -1.23368         0.131183     -0.107765      0.164455
      0.98090     -0.80186     -1.28805         0.007368     -0.006849      0.048322
      5.09249     -0.77918     -1.28604         0.002976     -0.004532      0.045158
      9.20408     -0.75650     -1.28403         0.003269     -0.005251      0.044195
      6.90652     -3.26058     -9.13690         0.005065     -0.006808      0.046096
      8.40186      3.29549     -1.33437         0.003183     -0.006915      0.044865
      8.95773     -1.06525    -11.13783         0.014078      0.027118      0.015106
      8.74815     -6.68783     -3.18628         0.016633      0.029373      0.018467
      3.03211      1.39347     -3.28898         0.012239      0.024981      0.012661
      3.83433     -2.65852     -3.23864         0.013851      0.026381      0.014169
      7.94592     -2.63584     -3.23662         0.011664      0.024954      0.011320
      4.84614     -1.08793    -11.13984         0.012663      0.025162      0.012128
      7.14370      1.41615     -3.28697         0.013043      0.026059      0.013830
     11.25529      1.43883     -3.28495         0.013471      0.026043      0.014106
      5.74695     -5.70885     -6.51045         0.133215     -0.105804      0.083450
      7.24229      0.84722      1.29208        -0.006762      0.006398     -0.045684
      4.14251      2.39513     -6.61114        -0.004043      0.006061     -0.044577
      4.94473     -1.65686     -6.56080        -0.001398      0.005417     -0.041784
      9.05632     -1.63418     -6.55878        -0.005578      0.005368     -0.045234
     13.16791     -1.61150     -6.55677        -0.003699      0.005451     -0.043963
      8.25410      2.41781     -6.60913        -0.005501      0.007018     -0.045893
      8.04451     -3.20477      1.34242        -0.005777      0.007736     -0.044960
      4.28428     -4.49888     -7.81006        -0.281404      0.215798     -0.243553
      5.76627      2.06001     -0.02215         0.010190      0.002782     -0.002658
      9.87787      2.08270     -0.02014         0.001140      0.001083     -0.000092
      3.46872     -0.44406     -7.87503        -0.004326     -0.006859     -0.005153
      7.58031     -0.42138     -7.87301         0.001131      0.001360      0.000029
      7.37072     -6.04397      0.07853         0.010364      0.002841     -0.002688
      2.45691     -2.01465      0.02618        -0.004504     -0.007082     -0.005258
      6.56850     -1.99198      0.02819         0.002595     -0.002618      0.001792
 -----------------------------------------------------------------------------------
    total drift:                               -0.000812      0.000321     -0.000098
```

## Frequencies at the wave vectors that the supercell holds, in THz

(−0.375, 0.125, −0.250): 0.76 1.03 1.22 1.66 2.07 2.14 2.95 3.35 3.61 4.22 4.28 4.44 9.08 10.59 14.57

(−0.125, 0.375, 0.250): 0.85 1.08 1.24 1.60 1.92 2.27 2.80 3.22 3.45 3.90 4.24 4.95 9.03 10.60 14.56

(0.250, 0.250, 0.500): 0.90 1.09 1.30 1.82 1.90 2.09 3.10 3.56 3.84 3.96 4.00 4.74 9.00 10.54 14.57

(0.500, 0.500, 0.000): 1.13 1.15 1.29 1.79 2.36 2.75 2.96 3.41 3.65 3.76 3.77 5.00 9.16 10.65 14.49
